# The linear electro-optic effect: Rb3Sb5Br28, polymorph S1

The nominal charges in Rb3Sb5Br28 are Rb +1, Sb +5 and Br -1.

The modes are from r²SCAN+rVV10, and the response to a field from r²SCAN, in our DFT code.

A field changes the inverse of ε∞ by r times the field, which is the linear electro-optic effect. In a field too fast for the crystal to change its shape, r has two parts. The electrons' is −4d/n⁴ along a principal axis, from the second-harmonic tensor d that was calculated with the piezoelectricity. In pm/V, with the light's pairs xx, yy, zz, yz, xz and xy as rows and the field along x, y and z as columns, it is:

```
 1.989   0.175  -2.629
 3.728  -5.241   5.439
-0.085  -7.632   2.343
 1.378   5.431  -8.044
-2.830   1.653  -0.484
-0.036   3.151   1.335
```

The ions' part comes from modes that both carry a dipole p and have a Raman tensor R. A field E moves the mode by p·E/ω², which changes ε∞ by 4πR/V times that. The dipoles and tensors are those calculated for the infrared and Raman spectra. Each mode gives the following to r₄₃, the largest entry of the whole, and to its own largest entry, in pm/V:

| cm⁻¹ | Symmetry | Size of p (e/√amu) | Size of R (Å²/√amu) | To r₄₃ | Its largest |
| --- | --- | --- | --- | --- | --- |
| 13.7 | A | 0.0237 | 0.990 | -0.5508 | 0.9402 |
| 17.3 | A | 0.0439 | 1.278 | 0.1194 | 1.3950 |
| 22.0 | A | 0.0374 | 1.188 | -0.4453 | 0.6161 |
| 24.4 | A | 0.0463 | 0.962 | 0.2940 | 0.3883 |
| 25.1 | A | 0.0436 | 0.763 | 0.1263 | 0.3529 |
| 26.6 | A | 0.0448 | 1.321 | -0.2255 | 0.5528 |
| 28.2 | A | 0.0514 | 1.932 | -0.6322 | 0.8070 |
| 28.7 | A | 0.0443 | 1.343 | -0.0037 | 0.5180 |
| 31.2 | A | 0.0672 | 0.982 | 0.1447 | 0.4048 |
| 31.8 | A | 0.0460 | 0.773 | 0.0126 | 0.3589 |
| 33.2 | A | 0.0250 | 1.651 | -0.1090 | 0.3376 |
| 33.8 | A | 0.0616 | 1.621 | 0.1106 | 0.3856 |
| 35.3 | A | 0.0501 | 1.600 | 0.1372 | 0.4173 |
| 37.3 | A | 0.0635 | 2.931 | -0.1427 | 0.9653 |
| 37.9 | A | 0.0223 | 1.614 | 0.0746 | 0.2230 |
| 38.4 | A | 0.0626 | 1.455 | -0.0162 | 0.4174 |
| 39.8 | A | 0.0335 | 0.993 | -0.1173 | 0.1525 |
| 40.9 | A | 0.0624 | 2.081 | -0.0701 | 0.6065 |
| 41.7 | A | 0.0706 | 0.733 | 0.0001 | 0.2775 |
| 42.4 | A | 0.0538 | 1.919 | -0.1404 | 0.5412 |
| 43.7 | A | 0.0659 | 1.429 | -0.0619 | 0.2784 |
| 45.4 | A | 0.0964 | 2.133 | 0.0164 | 0.5666 |
| 46.2 | A | 0.0434 | 2.960 | -0.1467 | 0.3725 |
| 46.7 | A | 0.0585 | 1.889 | 0.0233 | 0.4807 |
| 47.7 | A | 0.0330 | 1.928 | 0.0276 | 0.2139 |
| 48.0 | A | 0.0461 | 1.506 | -0.0103 | 0.3345 |
| 49.8 | A | 0.1363 | 0.601 | -0.1028 | 0.2644 |
| 50.7 | A | 0.0586 | 1.453 | -0.1027 | 0.1639 |
| 51.3 | A | 0.0655 | 1.710 | -0.0163 | 0.2745 |
| 51.9 | A | 0.1144 | 1.704 | -0.2966 | 0.4356 |
| 54.4 | A | 0.1222 | 1.704 | 0.0719 | 0.4685 |
| 55.2 | A | 0.0388 | 0.904 | 0.0039 | 0.0817 |
| 55.5 | A | 0.0811 | 2.111 | 0.3481 | 0.3481 |
| 56.2 | A | 0.1470 | 0.658 | 0.1017 | 0.1999 |
| 57.7 | A | 0.0822 | 1.779 | 0.0216 | 0.2333 |
| 58.7 | A | 0.1209 | 1.512 | -0.1504 | 0.4532 |
| 60.4 | A | 0.0921 | 1.102 | 0.0004 | 0.2840 |
| 60.9 | A | 0.0877 | 2.886 | 0.0569 | 0.4394 |
| 62.0 | A | 0.1361 | 1.630 | 0.0060 | 0.3720 |
| 62.8 | A | 0.1726 | 1.691 | -0.0993 | 0.5890 |
| 66.0 | A | 0.1097 | 1.689 | 0.0304 | 0.3184 |
| 69.0 | A | 0.0614 | 2.394 | 0.0020 | 0.2465 |
| 72.6 | A | 0.0142 | 0.836 | -0.0016 | 0.0183 |
| 74.5 | A | 0.0480 | 1.010 | -0.0208 | 0.0672 |
| 75.0 | A | 0.0667 | 1.859 | -0.0170 | 0.1305 |
| 75.5 | A | 0.0531 | 2.548 | -0.0792 | 0.1178 |
| 76.8 | A | 0.0405 | 0.774 | 0.0007 | 0.0371 |
| 78.6 | A | 0.0492 | 2.894 | -0.1593 | 0.1593 |
| 79.7 | A | 0.0543 | 1.010 | 0.0072 | 0.0633 |
| 81.3 | A | 0.0216 | 1.964 | 0.0203 | 0.0537 |
| 82.6 | A | 0.0465 | 1.663 | -0.0569 | 0.0598 |
| 84.9 | A | 0.0211 | 1.119 | 0.0045 | 0.0187 |
| 85.5 | A | 0.0878 | 1.660 | 0.0400 | 0.1892 |
| 87.4 | A | 0.0890 | 2.204 | -0.0263 | 0.1362 |
| 89.0 | A | 0.1261 | 1.787 | 0.0265 | 0.1094 |
| 90.4 | A | 0.0573 | 1.362 | -0.0115 | 0.0843 |
| 92.7 | A | 0.0764 | 1.626 | 0.0070 | 0.0972 |
| 95.0 | A | 0.1003 | 1.047 | 0.0070 | 0.0780 |
| 96.1 | A | 0.0409 | 3.526 | 0.0027 | 0.0911 |
| 100.4 | A | 0.0399 | 1.233 | 0.0021 | 0.0347 |
| 100.9 | A | 0.0207 | 2.770 | -0.0089 | 0.0340 |
| 101.5 | A | 0.1022 | 1.220 | 0.0175 | 0.0704 |
| 103.1 | A | 0.0720 | 4.750 | -0.0107 | 0.1810 |
| 104.4 | A | 0.0493 | 4.588 | -0.0121 | 0.1556 |
| 105.0 | A | 0.0955 | 4.234 | 0.0429 | 0.1648 |
| 107.1 | A | 0.1519 | 2.131 | -0.0336 | 0.2397 |
| 107.6 | A | 0.0881 | 4.266 | 0.0077 | 0.1546 |
| 108.3 | A | 0.0505 | 3.764 | -0.0249 | 0.1286 |
| 109.6 | A | 0.0429 | 3.584 | 0.0113 | 0.1081 |
| 110.5 | A | 0.0448 | 3.444 | -0.0103 | 0.0537 |
| 112.5 | A | 0.1399 | 2.828 | -0.0828 | 0.1746 |
| 114.6 | A | 0.1949 | 2.794 | 0.2258 | 0.2975 |
| 115.8 | A | 0.0349 | 2.741 | 0.0289 | 0.0532 |
| 117.9 | A | 0.2972 | 5.801 | -0.2317 | 0.5978 |
| 119.4 | A | 0.0898 | 1.688 | -0.0142 | 0.0685 |
| 120.1 | A | 0.1237 | 2.877 | 0.0315 | 0.2140 |
| 120.8 | A | 0.2127 | 1.549 | -0.0614 | 0.1437 |
| 123.0 | A | 0.3159 | 3.769 | -0.0391 | 0.5864 |
| 126.0 | A | 0.1829 | 3.657 | -0.2031 | 0.2496 |
| 160.8 | A | 0.1212 | 6.115 | 0.0618 | 0.1961 |
| 162.2 | A | 0.1061 | 6.734 | 0.0028 | 0.1620 |
| 166.7 | A | 0.1494 | 5.950 | -0.1091 | 0.1460 |
| 167.0 | A | 0.0840 | 6.849 | -0.0003 | 0.1502 |
| 168.2 | A | 0.0580 | 7.499 | -0.0012 | 0.1195 |
| 170.6 | A | 0.0964 | 4.309 | 0.0182 | 0.0970 |
| 178.0 | A | 0.1002 | 15.094 | -0.0912 | 0.3020 |
| 179.7 | A | 0.0495 | 35.442 | -0.0363 | 0.3987 |
| 185.0 | A | 0.0240 | 26.177 | 0.0011 | 0.1530 |
| 211.8 | A | 0.3756 | 4.406 | -0.1080 | 0.3539 |
| 213.4 | A | 0.5816 | 5.726 | -0.1577 | 0.3490 |
| 215.2 | A | 0.5194 | 6.012 | 0.3857 | 0.4857 |
| 217.9 | A | 0.4684 | 4.027 | -0.0564 | 0.2690 |
| 220.1 | A | 0.5021 | 2.320 | 0.0383 | 0.2035 |
| 221.7 | A | 0.3841 | 3.075 | -0.1254 | 0.1287 |
| 224.7 | A | 0.3910 | 3.449 | 0.1613 | 0.1613 |
| 224.7 | A | 0.4077 | 2.414 | -0.0030 | 0.1788 |
| 227.1 | A | 0.2905 | 5.471 | 0.0008 | 0.2649 |
| 230.2 | A | 0.3103 | 4.020 | -0.0098 | 0.1520 |
| 233.9 | A | 0.3812 | 2.014 | 0.0237 | 0.1038 |
| 235.7 | A | 0.2949 | 10.157 | 0.0384 | 0.3706 |
| 238.2 | A | 0.3262 | 4.658 | -0.1022 | 0.1284 |
| 240.9 | A | 0.0812 | 6.323 | -0.0370 | 0.0696 |
| 244.2 | A | 0.0076 | 4.294 | 0.0006 | 0.0028 |
| 262.1 | A | 0.2129 | 12.607 | -0.0159 | 0.4941 |
| 265.6 | A | 0.2800 | 9.856 | -0.0613 | 0.2945 |

Together with the electrons' part, the tensor at zero strain is:

```
  6.508   -0.133   -4.191
  7.528   -9.650    6.200
  3.589  -10.033    0.850
  2.267    8.372  -10.559
 -4.369    1.257    3.034
 -1.172    4.980    0.785
```

So r₄₃ is -8.044 from the electrons plus -2.514 from the ions, or -10.559 pm/V. The estimate for d gives an error of 0.012, an error of 0.344 Å² in each atom's Raman slopes 0.141, the tests of the frequencies 0.005 and the error of ε∞ 0.055, which is 0.152 in quadrature. A slow field also strains the crystal, which adds a part that isn't included. The light's frequency is taken as zero.

The error bars are numerical, and rounded up. They leave out the functional's own error, which is usually the larger, and all effects of temperature.
